# Thermoelectric transport: Cr2Se2O7, polymorph S5

The nominal charges in Cr2Se2O7 are Cr +3, Se +4 and O -2.

Seebeck coefficient from the bands alone at 300 K, by net doping, for S5 with a gap of 2.29 eV, in μV/K (VASP, r²SCAN+U without spin–orbit coupling; BoltzTraP2; ± is the largest change with a tenth of the k-points left out)
| State | Carriers | 10¹⁸ per cm³ | 10¹⁹ | 10²⁰ | 10¹⁹, with the rate following the density of states |
| --- | --- | --- | --- | --- | --- |
| S5 | holes (too heavy for band transport) | +594 | +396 ± 1 | +205 | +332 |
| S5 | electrons | −602 | −403 ± 1 | −205 | −400 |

Spins
U − J is 2.2 eV on Cr d, as fixed by matching HSE06's moment in this compound. The moments were started parallel, as in the lowest of the calculated orders, and the cell ended with 12.0 μB. That state is kept at every temperature. That parts the two spins' edges by 867 meV for holes and 358 meV for electrons. Once heat disorders the moments both spins would count alike, which can double a band's effective density of states and add up to (k/e) ln 2 to the size of its Seebeck coefficient.

No power factor or zT
Neither is given for holes and electrons, since their scattering wasn't calculated.
